# Ordering by a cluster expansion and Monte Carlo: Al5Bi2Cl21

DFT here is VASP in r²SCAN+rVV10.

## The cells

The lattice of Al5Bi2Cl21 (F2), in its primitive cell (Å, degrees and fractional coordinates), with the shared sites' fillings Al 0.714, Bi 0.286
P-1; a 6.218, b 6.217, c 6.513, α 85.5, β 66.8, γ 60.4
Al/Bi 0.168 0.668 0.499
Al/Bi 0.832 0.332 0.501
Cl 0.028 0.399 0.730
Cl 0.972 0.601 0.270
Cl 0.749 0.033 0.731
Cl 0.388 0.677 0.730
Cl 0.251 0.967 0.269
Cl 0.612 0.323 0.270

The last line of VASP's OSZICAR on the fine mesh, in eV for the primitive cell
O1, 56 atoms: 1 F= -.63108825E+03 E0= -.63108825E+03  d E =-.867571E-33
O4, 56 atoms: 1 F= -.63102684E+03 E0= -.63102684E+03  d E =-.849797E-36
O5, 56 atoms: 1 F= -.63101555E+03 E0= -.63101555E+03  d E =-.324768E-28
O6, 56 atoms: 1 F= -.63101000E+03 E0= -.63101000E+03  d E =-.670086E-35
O7, 56 atoms: 1 F= -.63100510E+03 E0= -.63100510E+03  d E =-.479862E-54
F2-22, 56 atoms: 1 F= -.63097978E+03 E0= -.63097978E+03  d E =-.407168E-25
O9, 56 atoms: 1 F= -.63096843E+03 E0= -.63096843E+03  d E =-.304039E-40
O10, 56 atoms: 1 F= -.63096641E+03 E0= -.63096641E+03  d E =-.501424E-25
O11, 56 atoms: 1 F= -.63095743E+03 E0= -.63095743E+03  d E =-.555999E-30
O12, 56 atoms: 1 F= -.63090093E+03 E0= -.63090093E+03  d E =-.439762E-63
O13, 56 atoms: 1 F= -.63090025E+03 E0= -.63090025E+03  d E =-.379098E-31
O14, 56 atoms: 1 F= -.63088335E+03 E0= -.63088335E+03  d E =-.115002E-27
F2-51, 56 atoms: 1 F= -.63082680E+03 E0= -.63082680E+03  d E =-.206417E-28

Orderings in DFT, in meV per atom from the lowest. Those without an earlier name are named O with their rank
| Ordering | Atoms | Space group | Volume (Å³/atom) | Gap in r²SCAN+rVV10 (eV) | DFT | Predicted with it left out |
| --- | --- | --- | --- | --- | --- | --- |
| O1 | 56 | P1 | 24.71 | 4.038 | 0.00 | 2.14 |
| F2-1 | 56 | P-1 | 24.75 | 3.913 | 0.20 | 2.12 |
| F2-2 | 56 | P-1 | 24.86 | 3.994 | 0.82 | 2.08 |
| O4 | 56 | P1 | 24.98 | 4.008 | 1.10 | 2.06 |
| O5 | 56 | P1 | 24.79 | 4.131 | 1.30 | 2.04 |
| O6 | 56 | P1 | 25.04 | 4.062 | 1.40 | 2.04 |
| O7 | 56 | P1 | 25.03 | 4.097 | 1.48 | 2.03 |
| F2-22 | 56 | P1 | 24.73 | 4.048 | 1.94 | 2.00 |
| O9 | 56 | P1 | 25.14 | 4.108 | 2.14 | 1.99 |
| O10 | 56 | P1 | 25.05 | 4.084 | 2.18 | 1.98 |
| O11 | 56 | P1 | 25.17 | 4.105 | 2.34 | 1.97 |
| O12 | 56 | P1 | 24.78 | 3.795 | 3.35 | 1.90 |
| O13 | 56 | P1 | 25.33 | 4.011 | 3.36 | 1.90 |
| O14 | 56 | P1 | 25.22 | 4.103 | 3.66 | 1.88 |
| F2-51 | 56 | P-1 | 24.98 | 4.129 | 4.67 | 1.80 |

## The lowest new orderings as DFT relaxed them

## Every temperature

Canonical Monte Carlo (mchammer), cooling 16 boxes of 12×12×7 cells with 2016 shared sites, for about 159 kept sweeps at each temperature. Energies are from the lowest ordering in DFT, and ± is the standard error over the boxes. Vibrations are left out. The fit's error on cells left out exceeds the spread of the DFT energies, so this doesn't show whether or where the crystal orders. The random limit has 1.99 meV per atom, and an entropy of 0.1496 k per atom, from which the rest is integrated. Its error grows on cooling, and can take it below zero
| T (K) | Energy (meV/atom) | Heat capacity (k per shared site) | Entropy (k/atom) | Free energy (meV/atom) |
| --- | --- | --- | --- | --- |
| 40000 | 1.99 ± 0.00 | 0.000 ± 0.000 | 0.1496 | −513.55 |
| 16000 | 1.99 ± 0.00 | 0.000 ± 0.000 | 0.1496 | −204.23 |
| 9000 | 1.99 ± 0.00 | 0.000 ± 0.000 | 0.1496 | −114.00 |
| 6000 | 1.99 ± 0.00 | 0.000 ± 0.000 | 0.1496 | −75.34 |
| 4000 | 1.99 ± 0.00 | 0.000 ± 0.000 | 0.1496 | −49.56 |
| 3000 | 1.99 ± 0.00 | 0.000 ± 0.000 | 0.1496 | −36.67 |
| 2400 | 1.99 ± 0.00 | 0.000 ± 0.000 | 0.1496 | −28.94 |
| 2000 | 1.99 ± 0.00 | 0.000 ± 0.000 | 0.1496 | −23.78 |
| 1700 | 1.99 ± 0.00 | 0.000 ± 0.000 | 0.1496 | −19.92 |
| 1450 | 1.99 ± 0.00 | 0.000 ± 0.000 | 0.1496 | −16.69 |
| 1200 | 1.99 ± 0.00 | 0.000 ± 0.000 | 0.1496 | −13.47 |
| 1050 | 1.99 ± 0.00 | 0.000 ± 0.000 | 0.1496 | −11.54 |
| 900 | 1.99 ± 0.00 | 0.000 ± 0.000 | 0.1496 | −9.61 |
| 780 | 1.99 ± 0.00 | 0.000 ± 0.000 | 0.1496 | −8.06 |
| 680 | 1.99 ± 0.00 | 0.000 ± 0.000 | 0.1496 | −6.77 |
| 600 | 1.99 ± 0.00 | 0.000 ± 0.000 | 0.1496 | −5.74 |
| 520 | 1.99 ± 0.00 | 0.000 ± 0.000 | 0.1496 | −4.71 |
| 450 | 1.99 ± 0.00 | 0.000 ± 0.000 | 0.1496 | −3.81 |
| 390 | 1.99 ± 0.00 | 0.000 ± 0.000 | 0.1496 | −3.03 |
| 340 | 1.99 ± 0.00 | 0.000 ± 0.000 | 0.1496 | −2.39 |
| 300 | 1.99 ± 0.00 | 0.000 ± 0.000 | 0.1496 | −1.87 |
| 260 | 1.99 ± 0.00 | 0.000 ± 0.000 | 0.1496 | −1.36 |
| 225 | 1.99 ± 0.00 | 0.000 ± 0.000 | 0.1496 | −0.91 |
| 195 | 1.99 ± 0.00 | 0.000 ± 0.000 | 0.1496 | −0.52 |
| 170 | 1.99 ± 0.00 | 0.000 ± 0.000 | 0.1496 | −0.20 |
| 145 | 1.99 ± 0.00 | 0.000 ± 0.000 | 0.1496 | 0.13 |
| 125 | 1.99 ± 0.00 | 0.000 ± 0.000 | 0.1496 | 0.38 |
| 105 | 1.99 ± 0.00 | 0.000 ± 0.000 | 0.1496 | 0.64 |
| 90 | 1.99 ± 0.00 | 0.000 ± 0.000 | 0.1496 | 0.83 |
| 75 | 1.99 ± 0.00 | 0.000 ± 0.000 | 0.1496 | 1.03 |
| 62 | 1.99 ± 0.00 | 0.000 ± 0.000 | 0.1496 | 1.20 |
| 50 | 1.99 ± 0.00 | 0.000 ± 0.000 | 0.1496 | 1.35 |
| 40 | 1.99 ± 0.00 | 0.000 ± 0.000 | 0.1496 | 1.48 |
